# The study of a defect for F1-1: BaSrHgPbO4

Its self-consistent runs, the preliminary ones and those for corrections included. Energies and band edges depend on the cutoff and k-points, and different programs and functionals share no zero. A gap that is reported also takes in k-points off these meshes
| Program | Functional | Cutoff (eV) | Cell | Å³/atom | k-points | Energy (eV) | Band edges on its mesh (eV) | Pressure (GPa) | Largest force (eV/Å) |
| --- | --- | --- | --- | --- | --- | --- | --- | --- | --- |
| Our DFT code | r2scan+rvv10 | 500 | Ba1Sr1Pb1Hg1O4 | 19.245 | 23 | −37536.49146 | 8.0213 10.6791 | −0.165 | 0.0578 |
| Our DFT code | r2scan+rvv10 | 500 | Ba1Sr1Pb1Hg1O4 | 19.207 | 23 | −37536.49176 | 8.0555 10.7138 | −0.004 | 0.0026 |
| Our DFT code | r2scan+rvv10 | 500 | Ba1Sr1Pb1Hg1O4 | 19.207 | 80 | −37536.49178 | 8.0757 10.7593 | −0.004 | 0.0026 |
| Our DFT code | r2scan (the frozen core as stored) | 500 | Ba1Sr1Pb1Hg1O4 | 19.207 | 23 | −37547.66192 | 8.0706 10.7694 | 1.186 | 0.0224 |
| Our DFT code | r2scan (the frozen core as stored) | 500 | Ba1Sr1Pb1Hg1O4 | 19.207 | 80 | −37547.66191 | 8.1057 10.8147 | 1.186 | 0.0223 |
| Our DFT code | r2scan (the frozen core as stored) | 500 | Ba1Sr1Pb1Hg1O4 | 19.207 | 80 | −37547.66191 | 8.1057 10.8147 |  |  |
| Our DFT code | hse06 (the frozen core as stored) | 500 | Ba1Sr1Pb1Hg1O4 | 19.207 | 25 | −37500.57797 | 7.6315 11.0132 |  |  |
| Our DFT code | r2scan (the frozen core as stored) | 500 | Ba1Sr1Pb1Hg1O4 | 19.207 | 40 | −37547.66192 | 8.0882 10.8425 | 1.186 | 0.0223 |
| VASP | r2scan | 420 | Ba1Sr1Pb1Hg1O4 | 19.207 | 40 | −186.39332 |  | 1.143 | 0.3128 |
| VASP | r2scan+rvv10 | 420 | Ba1Sr1Pb1Hg1O4 | 19.207 | 40 | −184.54355 |  | 0.133 | 0.3376 |
| Our DFT code | r2scan | 500 | Ba1Sr1Pb1Hg1O4 | 19.207 | 23 | −37547.66964 | 8.0703 10.7688 | 1.189 | 0.0187 |
| Our DFT code | r2scan | 500 | Ba1Sr1Pb1Hg1O4 | 19.207 | 80 | −37547.66963 | 8.1053 10.8140 | 1.189 | 0.0186 |
| Our DFT code | r2scan | 500 | Ba1Sr1Pb1Hg1O4 | 19.207 | 23 | −37547.66964 | 8.0703 10.7688 |  |  |
| Our DFT code | r2scan | 500 | Ba1Sr1Pb1Hg1O4 | 19.207 | 36 | −37547.66964 | 8.1010 10.7688 |  |  |
| VASP | r2scan+rvv10 | 420 | Ba1 | 65.100 | 47 | −26.19049 |  | −0.203 | 0.0000 |
| VASP | r2scan+rvv10 | 420 | Bi2 | 36.734 | 85 | −116.42882 |  | −0.655 | 0.0733 |
| VASP | r2scan+rvv10 | 420 | Hg1 | 26.759 | 231 | −49.05232 |  | −0.765 | 0.0000 |
| VASP | r2scan+rvv10 | 420 | Pb1 | 31.126 | 72 | −55.89972 |  | −0.529 | 0.0000 |
| VASP | r2scan+rvv10 | 420 | Sr1 | 56.701 | 45 | −14.82894 |  | −0.125 | 0.0000 |
| Our DFT code | r2scan+rvv10 (spin) | 500 | Ba2Pb1O4 | 17.839 | 14 | −26120.64060 | 8.1252 9.8613 | −1.698 | 0.1029 |
| Our DFT code | r2scan+rvv10 | 500 | Ba2Pb1O4 | 17.528 | 12 | −26120.65423 | 8.2871 10.1485 | 0.008 | 0.0035 |
| Our DFT code | r2scan+rvv10 | 500 | Ba2Pb1O4 | 17.528 | 38 | −26120.65417 | 8.3708 10.1486 | 0.008 | 0.0035 |
| Our DFT code | r2scan+rvv10 (spin) | 500 | Sr4Pb2O8 | 15.705 | 16 | −42607.48006 | 7.6114 9.4256 | −1.455 | 0.0345 |
| Our DFT code | r2scan+rvv10 | 500 | Sr4Pb2O8 | 15.484 | 12 | −42607.49273 | 7.7562 9.6462 | 0.024 | 0.0328 |
| Our DFT code | r2scan+rvv10 | 500 | Sr4Pb2O8 | 15.484 | 42 | −42607.49448 | 7.7929 9.6461 | 0.026 | 0.0317 |
| Our DFT code | r2scan+rvv10 (spin) | 500 | Sr1O1 | 17.213 | 20 | −4125.34261 | 7.4429 11.2928 | −1.283 | 0.0000 |
| Our DFT code | r2scan+rvv10 | 500 | Sr1O1 | 16.970 | 16 | −4125.34444 | 7.5973 11.3444 | 0.057 | 0.0000 |
| Our DFT code | r2scan+rvv10 | 500 | Sr1O1 | 16.970 | 47 | −4125.34451 | 7.5971 11.3444 | 0.056 | 0.0000 |
| Our DFT code | r2scan+rvv10 (spin) | 500 | Ba4Bi4O10 | 18.855 | 14 | −79175.05573 | 8.6444 11.0106 | −1.337 | 0.1006 |
| Our DFT code | r2scan+rvv10 | 500 | Ba4Bi4O10 | 18.298 | 11 | −79175.11195 | 9.0314 11.3219 | −0.025 | 0.0082 |
| Our DFT code | r2scan+rvv10 | 500 | Ba4Bi4O10 | 18.298 | 40 | −79175.11245 | 9.0313 11.2745 | −0.026 | 0.0081 |
| Our DFT code | r2scan+rvv10 (spin) | 500 | Sr1Hg1O2 | 20.309 | 16 | −18517.02815 | 6.2501 9.1773 | −1.173 | 0.0226 |
| Our DFT code | r2scan+rvv10 | 500 | Sr1Hg1O2 | 19.844 | 12 | −18517.03528 | 6.5121 9.4722 | 0.078 | 0.0108 |
| Our DFT code | r2scan+rvv10 | 500 | Sr1Hg1O2 | 19.844 | 58 | −18517.03557 | 6.5800 9.4721 | 0.079 | 0.0105 |

Its other runs
| Program | Run | Functional | Cutoff or basis | Atoms | k-mesh | Charge | Energy (eV) | Levels round the gap (eV) |
| --- | --- | --- | --- | --- | --- | --- | --- | --- |
| VASP | supercell | pbesol | 300 eV | 64 | one point |  | −348.71783 | 1.663 1.666 4.167 4.394 |
| VASP | supercell | pbesol | 300 eV | 64 | one point | +1 | −352.06396 | 1.763 1.771 4.128 4.399 |
| VASP | supercell | pbesol | 300 eV | 64 | one point | -1 | −344.71729 | 2.078 2.944 4.153 4.330 |
| VASP | supercell | pbesol | 300 eV | 64 | one point | -1 | −344.67228 | 1.999 3.018 4.177 4.326 |
| VASP | supercell | pbesol | 300 eV | 64 | one point | -1 | −344.53353 | 1.811 2.977 4.234 4.332 |
| VASP | supercell | pbesol | 300 eV | 64 | one point | -1 | −344.71241 | 2.059 2.945 4.154 4.332 |
| VASP | supercell | pbesol | 300 eV | 64 | one point | -1 | −344.12998 | 1.826 3.386 4.255 4.339 |
| VASP | supercell | pbesol | 300 eV | 64 | one point |  | −348.03403 | 1.732 3.856 4.271 4.399; 1.727 1.737 4.057 4.315 |
| VASP | supercell | pbesol | 300 eV | 64 | one point |  | −348.03971 | 1.743 3.537 4.230 4.383; 1.743 1.759 3.843 4.258 |
| VASP | supercell | pbesol | 300 eV | 64 | one point |  | −348.03772 | 1.733 3.803 4.259 4.393; 1.725 1.739 4.017 4.296 |
| VASP | supercell | r2scan+rvv10 | 420 eV | 64 | one point |  | −1476.44662 | 1.846 1.850 4.728 4.949 |
| VASP | supercell | r2scan+rvv10 | 420 eV | 64 | one point | +1 | −1482.06544 | 1.905 1.914 4.630 4.908 |
| VASP | supercell | r2scan+rvv10 | 420 eV | 64 | one point | -1 | −1473.94205 | 2.280 3.192 4.628 4.810 |
| VASP | supercell | r2scan+rvv10 | 420 eV | 64 | one point |  | −1477.62813 | 1.889 3.783 4.713 4.859; 1.885 1.915 4.372 4.758 |
| VASP | supercell distorted for a carrier | pbesol | 300 eV | 64 | one point | +1 | −351.22108 | 1.857 1.864 2.947 4.303 |
| VASP | supercell distorted for a carrier | pbesol | 300 eV | 64 | one point | +1 | −351.28162 | 1.778 1.795 2.989 4.211 |
| VASP | supercell distorted for a carrier | pbesol | 300 eV | 64 | one point | +1 | −351.25102 | 1.781 1.819 2.951 4.218 |
| VASP | supercell distorted for a carrier | pbesol | 300 eV | 64 | one point | +1 | −351.14728 | 1.782 1.812 2.908 4.193 |
| VASP | supercell distorted for a carrier | r2scan+rvv10 | 420 eV | 64 | one point | +1 | −1481.12506 | 1.933 1.971 3.261 4.721 |
| VASP | supercell distorted for a carrier | r2scan+rvv10 | 420 eV | 64 | one point | +1 | −1481.00163 | 2.015 2.019 3.167 4.806 |
| VASP | supercell | pbesol | 300 eV | 64 | one point | +1 | −352.06327 | 1.760 1.770 4.134 4.404 |
| VASP | supercell | pbesol | 300 eV | 64 | one point | +1 | −352.06260 | 1.764 1.770 4.127 4.403 |
| VASP | supercell | pbesol | 300 eV | 64 | one point |  | −348.71758 | 1.666 1.668 4.168 4.394 |
